# More states and competing phases in DFT: Al5N3P2O12

DFT here is VASP in r²SCAN+rVV10.

AlP2NO5, as DFT relaxed it:
P-1; a 4.611, b 7.175, c 7.178, α 75.1, β 73.8, γ 72.3
Al 2i 0.018 0.742 0.749
P 2i 0.531 0.686 0.146
P 2i 0.896 0.825 0.330
N 2i 0.170 0.730 0.169
O 2i 0.905 0.723 0.543
O 2i 0.584 0.798 0.297
O 2i 0.165 0.951 0.688
O 2i 0.688 0.769 0.939
O 2i 0.683 0.466 0.203
Al has 4 O at 1.73–1.75 Å; N has 2 P at 1.57 Å; P–O contacts of 1.52–1.61 Å.

The relaxation of AlP2NO5 on the coarser k-mesh, printed by the script:
step   energy/eV  volume/Å³  force/(eV/Å)  pressure/GPa  cycles
   1  -167.12921    215.124        0.2081         1.364      10
   2  -167.12662     210.85        0.2007         2.197       9
   3  -167.14315    213.539        0.0302        -0.169      10
   4  -167.14295    213.455        0.0301        -0.091       9
   5  -167.14419    213.499        0.0134        -0.019      10

VASP's OSZICAR for AlP2NO5, on the final 6×4×4 k-mesh:
       N       E                     dE             d eps       ncg     rms          rms(c)
DAV:   1    -0.167162598218E+03   -0.16716E+03   -0.38278E+00 10520   0.188E+01    0.318E+00
DAV:   2    -0.167146917214E+03    0.15681E-01   -0.18463E-01 12056   0.447E+00    0.236E+00
DAV:   3    -0.167147736470E+03   -0.81926E-03   -0.85137E-02 12160   0.210E+00    0.525E-01
DAV:   4    -0.167143984872E+03    0.37516E-02   -0.16589E-02 11760   0.167E+00    0.362E-01
DAV:   5    -0.167144416423E+03   -0.43155E-03   -0.48372E-03 11776   0.392E-01    0.125E-01
DAV:   6    -0.167144180740E+03    0.23568E-03   -0.88826E-04 11920   0.401E-01    0.641E-02
DAV:   7    -0.167144204290E+03   -0.23551E-04   -0.28715E-04 11440   0.913E-02    0.342E-02
DAV:   8    -0.167144191478E+03    0.12812E-04   -0.35685E-05 11768   0.890E-02    0.162E-02
DAV:   9    -0.167144187495E+03    0.39826E-05   -0.18060E-05  8160   0.260E-02
   1 F= -.16714419E+03 E0= -.16714419E+03  d E =-.180707E-22

PNO, as DFT relaxed it:
I212121; a 4.387, b 4.716, c 7.014, α 90.0, β 90.0, γ 90.0
P 4c 0.500 0.750 0.139
N 4a 0.347 0.000 0.250
O 4b 0.250 0.382 0.500
N has 2 P at 1.56 Å; P–O contacts of 1.59 Å.

The relaxation of PNO on the coarser k-mesh, printed by the script:
step  energy/eV  volume/Å³  force/(eV/Å)  pressure/GPa  cycles
   1  -55.12701     74.959        0.1758        -1.812       7
   2  -55.13789     73.468         0.174        -0.844       9
   3   -55.1411     72.558        0.0091         0.048       8

VASP's OSZICAR for PNO, on the final 6×6×7 k-mesh:
       N       E                     dE             d eps       ncg     rms          rms(c)
DAV:   1    -0.551683481815E+02   -0.55168E+02   -0.97959E-01 10250   0.105E+01    0.159E+00
DAV:   2    -0.551433803989E+02    0.24968E-01   -0.90447E-02 11832   0.279E+00    0.108E+00
DAV:   3    -0.551410877814E+02    0.22926E-02   -0.26444E-02 11410   0.125E+00    0.538E-01
DAV:   4    -0.551411753153E+02   -0.87534E-04   -0.26350E-03 11000   0.700E-01    0.202E-01
DAV:   5    -0.551411508460E+02    0.24469E-04   -0.25561E-04 11824   0.148E-01    0.356E-02
DAV:   6    -0.551411502434E+02    0.60264E-06   -0.80103E-05 11856   0.898E-02    0.225E-02
DAV:   7    -0.551411494083E+02    0.83505E-06   -0.26441E-06  8928   0.288E-02
   1 F= -.55141149E+02 E0= -.55141149E+02  d E =-.246944E-11

P4N6O, as DFT relaxed it:
Pnnm; a 6.078, b 6.845, c 6.836, α 90.0, β 90.0, γ 90.0
P 4f 0.000 0.500 0.814
P 4g 0.294 0.359 0.500
N 8h 0.175 0.377 0.702
N 4g 0.397 0.136 0.500
O 2a 0.500 0.500 0.500
N has 2 or 3 P at 1.56–1.70 Å; P–O contacts of 1.58 Å.

The relaxation of P4N6O on the coarser k-mesh, printed by the script:
step   energy/eV  volume/Å³  force/(eV/Å)  pressure/GPa  cycles
   1  -205.39033     287.13        0.0933        -1.123      10
   2  -205.40541    284.408        0.0131         0.057      10

VASP's OSZICAR for P4N6O, on the final 4×4×4 k-mesh:
       N       E                     dE             d eps       ncg     rms          rms(c)
DAV:   1    -0.205466002808E+03   -0.20547E+03   -0.51566E+00  6672   0.174E+01    0.349E+00
DAV:   2    -0.205414332359E+03    0.51670E-01   -0.26797E-01  7008   0.485E+00    0.230E+00
DAV:   3    -0.205418505044E+03   -0.41727E-02   -0.17858E-01  7384   0.254E+00    0.990E-01
DAV:   4    -0.205413094169E+03    0.54109E-02   -0.33456E-02  7688   0.195E+00    0.540E-01
DAV:   5    -0.205413611874E+03   -0.51770E-03   -0.68687E-03  6744   0.390E-01    0.125E-01
DAV:   6    -0.205413402943E+03    0.20893E-03   -0.17384E-03  7144   0.418E-01    0.730E-02
DAV:   7    -0.205413415414E+03   -0.12471E-04   -0.34017E-04  6400   0.120E-01    0.454E-02
DAV:   8    -0.205413395562E+03    0.19852E-04   -0.78726E-05  7128   0.735E-02    0.205E-02
DAV:   9    -0.205413390993E+03    0.45686E-05   -0.18132E-05  4136   0.267E-02
   1 F= -.20541339E+03 E0= -.20541339E+03  d E =-.149007E-28

Al5P2O12, as DFT relaxed it:
P1; a 4.741, b 6.531, c 14.151, α 89.8, β 88.4, γ 87.7
Al 0.885 0.772 0.974
Al 0.393 0.800 0.870
Al 0.392 0.795 0.663
Al 0.881 0.050 0.776
Al 0.883 0.039 0.580
Al 0.386 0.047 0.475
Al 0.884 0.806 0.391
Al 0.892 0.805 0.179
Al 0.356 0.035 0.277
Al 0.373 0.033 0.071
P 0.591 0.378 0.933
P 0.354 0.301 0.666
P 0.883 0.315 0.386
P 0.880 0.312 0.172
O 0.392 0.533 0.884
O 0.213 0.221 0.573
O 0.375 0.530 0.656
O 0.178 0.239 0.751
O 0.566 0.870 0.767
O 0.040 0.878 0.872
O 0.825 0.506 0.978
O 0.569 0.895 0.563
O 0.719 0.223 0.864
O 0.045 0.903 0.676
O 0.421 0.271 0.012
O 0.665 0.208 0.668
O 0.891 0.542 0.400
O 0.554 0.925 0.174
O 0.929 0.541 0.185
O 0.735 0.264 0.291
O 0.189 0.201 0.182
O 0.545 0.915 0.372
O 0.067 0.907 0.482
O 0.541 0.879 0.977
O 0.189 0.220 0.376
O 0.057 0.877 0.071
O 0.714 0.224 0.469
O 0.057 0.871 0.283
Al has 4 to 6 O at 1.72–2.13 Å; P–O contacts of 1.49–1.83 Å.

The relaxation of Al5P2O12 on the coarser k-mesh, printed by the script:
step   energy/eV  volume/Å³  force/(eV/Å)  pressure/GPa  cycles
   1  -352.76747    436.166        0.3276         1.204      10
   2  -352.78516    437.455        0.0431        -0.003      10
   3  -352.78493     437.66        0.0143        -0.053      12

VASP's OSZICAR for Al5P2O12, on the final 5×4×2 k-mesh:
       N       E                     dE             d eps       ncg     rms          rms(c)
DAV:   1    -0.352814531798E+03   -0.35281E+03   -0.78050E+00  8456   0.170E+01    0.517E+00
DAV:   2    -0.352800030504E+03    0.14501E-01   -0.40696E-01  9680   0.384E+00    0.438E+00
DAV:   3    -0.352801650684E+03   -0.16202E-02   -0.20220E-01  9792   0.293E+00    0.802E-01
DAV:   4    -0.352788310667E+03    0.13340E-01   -0.55923E-02  9560   0.161E+00    0.465E-01
DAV:   5    -0.352788302793E+03    0.78740E-05   -0.11147E-02  9504   0.454E-01    0.162E-01
DAV:   6    -0.352788237970E+03    0.64823E-04   -0.10684E-03  9480   0.251E-01    0.202E-01
DAV:   7    -0.352788079581E+03    0.15839E-03   -0.18162E-04  9688   0.136E-01    0.617E-02
DAV:   8    -0.352788098415E+03   -0.18834E-04   -0.11093E-04  8928   0.103E-01    0.240E-02
DAV:   9    -0.352788075161E+03    0.23254E-04   -0.63194E-05  8512   0.420E-02    0.149E-02
DAV:  10    -0.352788076974E+03   -0.18129E-05   -0.54137E-06  4400   0.224E-02
   1 F= -.35278808E+03 E0= -.35278808E+03  d E =-.130304E-20

Al5P2NO12, as DFT relaxed it:
P1; a 6.457, b 7.813, c 10.199, α 79.1, β 78.4, γ 80.7
Al 0.707 0.013 0.796
Al 0.191 0.863 0.192
Al 0.448 0.002 0.631
Al 0.089 0.822 0.516
Al 0.458 0.555 0.998
Al 0.286 0.623 0.706
Al 0.485 0.626 0.309
Al 0.513 0.222 0.332
Al 0.756 0.629 0.728
Al 0.655 0.366 0.558
P 0.493 0.172 0.066
P 0.104 0.220 0.484
P 0.155 0.875 0.892
P 0.790 0.864 0.390
N 0.172 0.375 0.815
N 0.056 0.286 0.868
O 0.625 0.217 0.163
O 0.351 0.035 0.142
O 0.930 0.373 0.510
O 0.364 0.349 0.020
O 0.703 0.555 0.899
O 0.928 0.958 0.264
O 0.596 0.022 0.435
O 0.662 0.852 0.704
O 0.614 0.171 0.665
O 0.243 0.754 0.363
O 0.001 0.054 0.501
O 0.640 0.101 0.946
O 0.260 0.197 0.583
O 0.413 0.654 0.146
O 0.305 0.833 0.605
O 0.322 0.994 0.824
O 0.683 0.732 0.338
O 0.234 0.261 0.341
O 0.089 0.866 0.042
O 0.562 0.533 0.658
O 0.034 0.631 0.650
O 0.557 0.407 0.398
O 0.967 0.913 0.818
O 0.266 0.675 0.877
Al has 4 to 6 P/O at 1.70–2.47 Å; N has 5 or 9 P/O at 2.53–3.92 Å (unbonded contacts, and nearby Al is not counted); N–N contacts of 1.10 Å; P–O contacts of 1.49–1.66 Å.

The relaxation of Al5P2NO12 on the coarser k-mesh, printed by the script:
step   energy/eV  volume/Å³  force/(eV/Å)  pressure/GPa  cycles
   1  -368.17958    490.691        0.2811         0.961      10
   2  -368.19566    490.179        0.0767        -0.077      10
   3  -368.19569    490.778        0.0916        -0.158      10
   4  -368.19934    491.065        0.0657         0.041      10
   5  -368.20023     490.65         0.049         0.043      10
   6  -368.20072    490.738        0.0107        -0.014      10

VASP's OSZICAR for Al5P2NO12, on the final 4×3×3 k-mesh:
       N       E                     dE             d eps       ncg     rms          rms(c)
DAV:   1    -0.368232220044E+03   -0.36823E+03   -0.78318E+00  7768   0.166E+01    0.521E+00
DAV:   2    -0.368211343753E+03    0.20876E-01   -0.34482E-01  8688   0.319E+00    0.427E+00
DAV:   3    -0.368213895610E+03   -0.25519E-02   -0.19588E-01  8736   0.232E+00    0.757E-01
DAV:   4    -0.368201682998E+03    0.12213E-01   -0.55002E-02  8584   0.146E+00    0.533E-01
DAV:   5    -0.368202004944E+03   -0.32195E-03   -0.82701E-03  8648   0.391E-01    0.143E-01
DAV:   6    -0.368201928077E+03    0.76866E-04   -0.74342E-04  8624   0.225E-01    0.164E-01
DAV:   7    -0.368201918048E+03    0.10029E-04   -0.22625E-04  8160   0.994E-02    0.458E-02
DAV:   8    -0.368201913068E+03    0.49798E-05   -0.74371E-05  7360   0.843E-02
   1 F= -.36820191E+03 E0= -.36820191E+03  d E =-.351108E-20

AlPO3, as DFT relaxed it:
P-1; a 5.195, b 5.832, c 8.221, α 92.2, β 104.9, γ 92.8
Al 2i 0.467 0.853 0.142
Al 2i 0.750 0.089 0.515
P 2i 0.987 0.176 0.181
P 2i 0.997 0.559 0.223
O 2i 0.995 0.097 0.372
O 2i 0.172 0.658 0.114
O 2i 0.672 0.111 0.092
O 2i 0.144 0.623 0.408
O 2i 0.282 0.352 0.829
O 2i 0.483 0.962 0.351
Al has 5 O at 1.77–1.94 Å; P–O contacts of 1.52–1.64 Å; P–P contacts of 2.24 Å.

The relaxation of AlPO3 on the coarser k-mesh, printed by the script:
step   energy/eV  volume/Å³  force/(eV/Å)  pressure/GPa  cycles
   1   -183.0076    239.534        0.2593          1.28      10
   2   -182.9746    234.753        0.2389         2.661       9
   3  -183.01711    240.703        0.0981        -0.365      11
   4  -183.01666    239.711        0.0655         -0.04       9
   5  -183.01926    240.108        0.0159         0.097      10

VASP's OSZICAR for AlPO3, on the final 5×4×3 k-mesh:
       N       E                     dE             d eps       ncg     rms          rms(c)
DAV:   1    -0.183021911822E+03   -0.18302E+03   -0.42988E+00  6736   0.176E+01    0.353E+00
DAV:   2    -0.183020494117E+03    0.14177E-02   -0.17999E-01  7504   0.379E+00    0.277E+00
DAV:   3    -0.183023692252E+03   -0.31981E-02   -0.80520E-02  7792   0.224E+00    0.477E-01
DAV:   4    -0.183019139304E+03    0.45529E-02   -0.15704E-02  7656   0.152E+00    0.266E-01
DAV:   5    -0.183019647327E+03   -0.50802E-03   -0.63522E-03  7392   0.473E-01    0.121E-01
DAV:   6    -0.183019440528E+03    0.20680E-03   -0.10365E-03  8104   0.388E-01    0.605E-02
DAV:   7    -0.183019482564E+03   -0.42036E-04   -0.21641E-04  6048   0.745E-02    0.261E-02
DAV:   8    -0.183019472395E+03    0.10168E-04   -0.10728E-05  4288   0.564E-02    0.137E-02
DAV:   9    -0.183019472203E+03    0.19251E-06   -0.39171E-05  5936   0.440E-02
   1 F= -.18301947E+03 E0= -.18301947E+03  d E =-.295228E-20
